# Thermoelectric transport: Ti2Sn3S7O28, polymorph S9

The nominal charges in Ti2Sn3S7O28 are Ti +4, Sn +2, S +6 and O -2.

Seebeck coefficient from the bands alone at 300 K, by net doping, for S9 with a gap of 4.85 eV, in μV/K (VASP, r²SCAN without spin–orbit coupling; BoltzTraP2; ± is the largest change with a tenth of the k-points left out)
| State | Carriers | 10¹⁸ per cm³ | 10¹⁹ | 10²⁰ | 10¹⁹, with the rate following the density of states |
| --- | --- | --- | --- | --- | --- |
| S9 | holes (too heavy for band transport) | +634 | +436 ± 1 | +240 | +393 |
| S9 | electrons (too heavy for band transport) | −663 | −464 ± 1 | −263 | −477 |

No power factor or zT
Neither is given for holes and electrons, since their scattering wasn't calculated.
